# A search for the first reaction for F1-1: CsRbTlCoCl6

Its self-consistent runs, the preliminary ones and those for corrections included. Energies and band edges depend on the cutoff and k-points, and different programs and functionals share no zero
| Program | Functional | Cutoff (eV) | Cell | Å³/atom | k-points | Energy (eV) | Pressure (GPa) | Largest force (eV/Å) |
| --- | --- | --- | --- | --- | --- | --- | --- | --- |
| VASP | r2scan+rvv10 (spin) | 500 | Cs2Co2Cl6 | 27.299 | 6 | −131.00499 |  | 0.0088 |
| VASP | r2scan+rvv10 (spin) | 600 | Cs2Co2Cl6 | 26.248 | 6 | −131.12351 | 0.001 | 0.0036 |
| VASP | r2scan+rvv10 (spin) | 600 | Cs2Co2Cl6 | 26.248 | 28 | −131.12509 | −0.006 | 0.0037 |
| VASP | r2scan+rvv10 | 500 | Cs2Co2Cl6 | 26.248 | 12 | −128.09952 |  | 0.8186 |
| VASP | r2scan+rvv10 (spin) | 500 | Cs2Co2Cl6 | 26.248 | 12 | −131.03766 |  | 0.0003 |
| VASP | r2scan+rvv10 (spin) | 500 | Cs2Co2Cl6 | 26.248 | 12 | −130.34069 |  | 0.1349 |
| VASP | r2scan+rvv10 (spin) | 500 | Cs4Co4Cl12 | 26.248 | 12 | −261.13979 |  | 0.5335 |
| VASP | r2scan+rvv10 (spin) | 500 | Cs4Co4Cl12 | 26.248 | 15 | −262.08347 |  | 0.0437 |
| VASP | r2scan+rvv10 (spin) | 600 | Cs2Co2Cl6 | 26.248 | 15 | −131.12498 | −0.008 | 0.0041 |
| VASP | r2scan+rvv10 (spin) | 500 | Rb2Co2Cl6 | 25.426 | 6 | −109.78139 |  | 0.0050 |
| VASP | r2scan+rvv10 (spin) | 600 | Rb2Co2Cl6 | 24.511 | 6 | −109.89522 | 0.003 | 0.0035 |
| VASP | r2scan+rvv10 (spin) | 600 | Rb2Co2Cl6 | 24.511 | 28 | −109.89639 | 0.034 | 0.0050 |
| VASP | r2scan+rvv10 | 500 | Rb2Co2Cl6 | 24.511 | 12 | −106.97366 |  | 0.8282 |
| VASP | r2scan+rvv10 (spin) | 500 | Rb2Co2Cl6 | 24.511 | 12 | −109.81005 |  | 0.0026 |
| VASP | r2scan+rvv10 (spin) | 500 | Rb2Co2Cl6 | 24.511 | 12 | −109.12467 |  | 0.1271 |
| VASP | r2scan+rvv10 (spin) | 500 | Rb4Co4Cl12 | 24.511 | 12 | −219.92037 |  | 0.0647 |
| VASP | r2scan+rvv10 (spin) | 500 | Rb4Co4Cl12 | 24.511 | 8 | −219.65134 |  | 0.1847 |
| VASP | r2scan+rvv10 (spin) | 500 | Rb4Co4Cl12 | 24.511 | 15 | −219.63158 |  | 0.0425 |
| VASP | r2scan+rvv10 (spin) | 600 | Rb4Co4Cl12 | 24.511 | 12 | −219.83079 | −0.058 | 0.1864 |
| VASP | r2scan+rvv10 (spin) | 500 | Tl6Co2Cl10 | 28.305 | 5 | −421.84777 |  | 0.0484 |
| VASP | r2scan+rvv10 (spin) | 600 | Tl6Co2Cl10 | 27.155 | 4 | −422.01578 | 0.022 | 0.0009 |
| VASP | r2scan+rvv10 | 500 | Tl6Co2Cl10 | 27.155 | 5 | −416.55036 |  | 0.4251 |
| VASP | r2scan+rvv10 (spin) | 500 | Tl6Co2Cl10 | 27.155 | 5 | −421.90952 |  | 0.0041 |
| VASP | r2scan+rvv10 (spin) | 500 | Tl6Co2Cl10 | 27.155 | 5 | −421.91432 |  | 0.0065 |
| VASP | r2scan+rvv10 (spin) | 500 | Tl12Co4Cl20 | 27.155 | 4 | −843.81874 |  | 0.0074 |
| VASP | r2scan+rvv10 (spin) | 600 | Tl6Co2Cl10 | 27.155 | 12 | −422.01319 | 0.031 | 0.0054 |
| VASP | r2scan+rvv10 (spin) | 500 | Cs6Tl4Cl18 | 31.755 | 3 | −516.71070 |  | 0.0615 |
| VASP | r2scan+rvv10 | 600 | Cs6Tl4Cl18 | 30.351 | 2 | −516.83233 | −0.008 | 0.0111 |
| VASP | r2scan+rvv10 | 600 | Cs6Tl4Cl18 | 30.351 | 8 | −516.84186 | 0.039 | 0.0120 |
| VASP | r2scan+rvv10 (spin) | 500 | Rb12Tl4Cl24 | 31.671 | 4 | −610.80005 |  | 0.0464 |
| VASP | r2scan+rvv10 | 600 | Rb12Tl4Cl24 | 30.689 | 3 | −610.92140 | 0.014 | 0.0096 |
| VASP | r2scan+rvv10 | 600 | Rb12Tl4Cl24 | 30.689 | 10 | −610.92595 | 0.064 | 0.0086 |
| VASP | r2scan+rvv10 (spin) | 500 | Co4Tl4Cl12 | 23.994 | 6 | −357.55015 |  | 0.0612 |
| VASP | r2scan+rvv10 (spin) | 600 | Co4Tl4Cl12 | 23.208 | 5 | −357.78497 | 0.026 | 0.0162 |
| VASP | r2scan+rvv10 | 500 | Co4Tl4Cl12 | 23.208 | 6 | −350.97587 |  | 0.8229 |
| VASP | r2scan+rvv10 (spin) | 500 | Co4Tl4Cl12 | 23.208 | 6 | −357.61361 |  | 0.0482 |
| VASP | r2scan+rvv10 (spin) | 500 | Co4Tl4Cl12 | 23.208 | 6 | −357.61397 |  | 0.0407 |
| VASP | r2scan+rvv10 (spin) | 500 | Co4Tl4Cl12 | 23.208 | 6 | −357.61922 |  | 0.0482 |
| VASP | r2scan+rvv10 (spin) | 600 | Co4Tl4Cl12 | 23.208 | 16 | −357.79290 | 0.034 | 0.0139 |
| VASP | r2scan+rvv10 (spin) | 500 | Co1Cl2 | 23.249 | 10 | −28.51594 |  | 0.0247 |
| VASP | r2scan+rvv10 (spin) | 600 | Co1Cl2 | 20.544 | 8 | −28.60235 | 0.002 | 0.0051 |
| VASP | r2scan+rvv10 (spin) | 600 | Co1Cl2 | 20.517 | 8 | −28.60226 | −0.022 | 0.0005 |
| VASP | r2scan+rvv10 | 500 | Co1Cl2 | 20.517 | 10 | −27.00722 |  | 0.7660 |
| VASP | r2scan+rvv10 (spin) | 500 | Co1Cl2 | 20.517 | 10 | −28.55976 |  | 0.0033 |
| VASP | r2scan+rvv10 (spin) | 500 | Co2Cl4 | 20.517 | 13 | −57.09519 |  | 0.0148 |
| VASP | r2scan+rvv10 (spin) | 500 | Co2Cl4 | 20.517 | 8 | −57.12411 |  | 0.0086 |
| VASP | r2scan+rvv10 (spin) | 500 | Co1Cl2 | 20.517 | 16 | −28.55929 |  | 0.0037 |
| VASP | r2scan+rvv10 (spin) | 500 | Co2Cl4 | 20.517 | 21 | −57.09779 |  | 0.0131 |
| VASP | r2scan+rvv10 (spin) | 500 | Co1Cl2 | 20.517 | 20 | −28.55963 |  | 0.0035 |
| VASP | r2scan+rvv10 (spin) | 600 | Co2Cl4 | 20.517 | 21 | −57.20827 | −0.030 | 0.0044 |
| VASP | r2scan+rvv10 (spin) | 500 | Co1Cl2 | 23.249 | 35 | −28.51585 |  | 0.0248 |
| VASP | r2scan+rvv10 (spin) | 500 | Co2Cl4 | 23.249 | 46 | −57.00877 |  | 0.0077 |
| VASP | r2scan+rvv10 (spin) | 500 | Rb6Co4Cl18 | 26.843 | 3 | −295.34875 |  | 0.8437 |
| VASP | r2scan+rvv10 (spin) | 600 | Rb6Co4Cl18 | 25.531 | 6 | −296.89839 | 0.001 | 0.0374 |
| VASP | r2scan+rvv10 (spin) | 600 | Rb6Co4Cl18 | 25.531 | 14 | −296.90056 | 0.021 | 0.0369 |
| VASP | r2scan+rvv10 | 500 | Rb6Co4Cl18 | 25.531 | 8 | −296.13971 |  | 1.0686 |
| VASP | r2scan+rvv10 (spin) | 500 | Rb6Co4Cl18 | 25.531 | 8 | −296.71266 |  | 0.0269 |
| VASP | r2scan+rvv10 (spin) | 500 | Rb6Co4Cl18 | 25.531 | 8 | −295.90430 |  | 0.2047 |
| VASP | r2scan+rvv10 (spin) | 500 | Rb6Co4Cl18 | 25.531 | 8 | −296.72210 |  | 0.0124 |
| VASP | r2scan+rvv10 | 600 | Rb6Co4Cl18 | 24.668 | 6 | −297.96678 | −0.032 | 0.0332 |
| VASP | r2scan+rvv10 | 600 | Rb6Co4Cl18 | 24.668 | 10 | −297.96777 | 0.020 | 0.0335 |
| VASP | r2scan+rvv10 (spin) | 500 | Rb6Co4Cl18 | 24.668 | 8 | −294.94617 |  | 1.7805 |
| VASP | r2scan+rvv10 (spin) | 500 | Rb6Co4Cl18 | 24.668 | 8 | −295.10078 |  | 1.6273 |
| VASP | r2scan+rvv10 (spin) | 500 | Rb6Co4Cl18 | 24.668 | 8 | −294.96075 |  | 1.7751 |
| VASP | r2scan+rvv10 (spin) | 600 | Rb6Co4Cl18 | 25.548 | 6 | −296.89790 | 0.012 | 0.0312 |
| VASP | r2scan+rvv10 (spin) | 600 | Rb6Co4Cl18 | 25.526 | 6 | −296.90778 | 0.039 | 0.0163 |
| VASP | r2scan+rvv10 (spin) | 500 | Tl4Co2Cl8 | 29.624 | 8 | −300.08496 |  | 0.1094 |
| VASP | r2scan+rvv10 (spin) | 600 | Tl4Co2Cl8 | 27.551 | 6 | −300.31928 | 0.012 | 0.0067 |
| VASP | r2scan+rvv10 (spin) | 600 | Tl4Co2Cl8 | 27.505 | 6 | −300.31884 | 0.034 | 0.0288 |
| VASP | r2scan+rvv10 | 500 | Tl4Co2Cl8 | 27.505 | 6 | −295.21707 |  | 0.5676 |
| VASP | r2scan+rvv10 (spin) | 500 | Tl4Co2Cl8 | 27.505 | 6 | −300.22195 |  | 0.0257 |
| VASP | r2scan+rvv10 (spin) | 500 | Tl4Co2Cl8 | 27.505 | 6 | −300.22366 |  | 0.0277 |
| VASP | r2scan+rvv10 (spin) | 500 | Tl8Co4Cl16 | 27.505 | 4 | −600.43689 |  | 0.0305 |
| VASP | r2scan+rvv10 (spin) | 500 | Tl4Co2Cl8 | 27.505 | 8 | −300.21816 |  | 0.0263 |
| VASP | r2scan+rvv10 (spin) | 600 | Tl4Co2Cl8 | 27.505 | 22 | −300.31401 | 0.091 | 0.0331 |
| VASP | r2scan+rvv10 (spin) | 500 | Tl4Co2Cl8 | 29.624 | 14 | −300.08441 |  | 0.1095 |
| VASP | r2scan+rvv10 (spin) | 500 | Tl4Co2Cl8 | 29.624 | 14 | −300.08562 |  | 0.1093 |
| VASP | r2scan+rvv10 (spin) | 500 | Tl8Co4Cl16 | 29.624 | 8 | −600.17181 |  | 0.1091 |
| VASP | r2scan+rvv10 (spin) | 600 | Tl8Co4Cl16 | 27.603 | 4 | −600.62159 | −0.005 | 0.0108 |
| VASP | r2scan+rvv10 (spin) | 600 | Tl8Co4Cl16 | 27.560 | 4 | −600.62206 | 0.040 | 0.0052 |
| VASP | r2scan+rvv10 (spin) | 500 | Cs11Tl6Cl29 | 33.209 | 4 | −848.37214 |  | 0.2057 |
| VASP | r2scan+rvv10 | 600 | Cs11Tl6Cl29 | 31.389 | 4 | −848.72105 | −0.012 | 0.0074 |
| VASP | r2scan+rvv10 | 600 | Cs11Tl6Cl29 | 31.389 | 9 | −848.72520 | 0.049 | 0.0074 |
| VASP | r2scan+rvv10 (spin) | 500 | Cs2Rb4Co2Cl10 | 31.532 | 4 | −235.96945 |  | 0.0767 |
| VASP | r2scan+rvv10 (spin) | 600 | Cs2Rb4Co2Cl10 | 30.169 | 4 | −236.11434 | 0.047 | 0.0063 |
| VASP | r2scan+rvv10 | 500 | Cs2Rb4Co2Cl10 | 30.169 | 4 | −230.37794 |  | 0.4539 |
| VASP | r2scan+rvv10 (spin) | 500 | Cs2Rb4Co2Cl10 | 30.169 | 4 | −236.02374 |  | 0.0057 |
| VASP | r2scan+rvv10 (spin) | 500 | Cs2Rb4Co2Cl10 | 30.169 | 4 | −236.02414 |  | 0.0051 |
| VASP | r2scan+rvv10 (spin) | 500 | Cs4Rb8Co4Cl20 | 30.169 | 3 | −472.04804 |  | 0.0071 |
| VASP | r2scan+rvv10 (spin) | 600 | Cs2Rb4Co2Cl10 | 30.169 | 12 | −236.11483 | 0.099 | 0.0061 |
| VASP | r2scan+rvv10 (spin) | 500 | Co1Cl2 | 22.325 | 12 | −28.53237 |  | 0.0462 |
| VASP | r2scan+rvv10 (spin) | 600 | Co1Cl2 | 20.418 | 12 | −28.60128 | −0.024 | 0.0033 |
| VASP | r2scan+rvv10 (spin) | 600 | Co1Cl2 | 20.501 | 12 | −28.60187 | −0.008 | 0.0003 |
| VASP | r2scan+rvv10 | 500 | Co1Cl2 | 20.501 | 17 | −27.02938 |  | 0.8056 |
| VASP | r2scan+rvv10 (spin) | 500 | Co1Cl2 | 20.501 | 17 | −28.56046 |  | 0.0059 |
| VASP | r2scan+rvv10 (spin) | 500 | Co2Cl4 | 20.501 | 25 | −57.10000 |  | 0.0132 |
| VASP | r2scan+rvv10 (spin) | 500 | Co1Cl2 | 20.501 | 24 | −28.56158 |  | 0.0056 |
| VASP | r2scan+rvv10 (spin) | 500 | Co2Cl4 | 20.501 | 10 | −57.12529 |  | 0.0105 |
| VASP | r2scan+rvv10 (spin) | 500 | Co2Cl4 | 20.501 | 28 | −57.10053 |  | 0.0125 |
| VASP | r2scan+rvv10 (spin) | 600 | Co1Cl2 | 20.501 | 56 | −28.60266 | −0.056 | 0.0001 |
| VASP | r2scan+rvv10 (spin) | 500 | Rb2Co1Cl4 | 27.866 | 8 | −80.75874 |  | 0.1091 |
| VASP | r2scan+rvv10 (spin) | 600 | Rb2Co1Cl4 | 27.036 | 8 | −80.84605 | −0.025 | 0.0003 |
| VASP | r2scan+rvv10 (spin) | 600 | Rb2Co1Cl4 | 27.036 | 26 | −80.84662 | 0.027 | 0.0002 |
| VASP | r2scan+rvv10 | 500 | Rb2Co1Cl4 | 27.036 | 12 | −79.67455 |  | 0.7479 |
| VASP | r2scan+rvv10 (spin) | 500 | Rb2Co1Cl4 | 27.036 | 12 | −80.80225 |  | 0.0087 |
| VASP | r2scan+rvv10 (spin) | 500 | Rb4Co2Cl8 | 27.036 | 12 | −161.88740 |  | 0.0665 |
| VASP | r2scan+rvv10 (spin) | 500 | Rb2Co1Cl4 | 27.036 | 14 | −80.80227 |  | 0.0066 |
| VASP | r2scan+rvv10 (spin) | 500 | Rb4Co2Cl8 | 27.036 | 9 | −161.20757 |  | 0.1187 |
| VASP | r2scan+rvv10 (spin) | 500 | Rb2Co1Cl4 | 27.036 | 12 | −80.80188 |  | 0.0070 |
| VASP | r2scan+rvv10 (spin) | 500 | Rb4Co2Cl8 | 27.036 | 13 | −161.28359 |  | 0.0653 |
| VASP | r2scan+rvv10 (spin) | 600 | Rb4Co2Cl8 | 27.036 | 18 | −161.97847 | −0.377 | 0.0705 |
| VASP | r2scan+rvv10 (spin) | 500 | Tl6Co4Cl18 | 25.227 | 6 | −502.01529 |  | 1.4242 |
| VASP | r2scan+rvv10 (spin) | 600 | Tl6Co4Cl18 | 23.866 | 6 | −503.13280 | 0.004 | 0.0403 |
| VASP | r2scan+rvv10 (spin) | 600 | Tl6Co4Cl18 | 24.116 | 8 | −502.59757 | 0.007 | 0.0183 |
| VASP | r2scan+rvv10 | 500 | Tl6Co4Cl18 | 24.116 | 8 | −503.11907 |  | 1.3858 |
| VASP | r2scan+rvv10 (spin) | 500 | Tl6Co4Cl18 | 24.116 | 8 | −502.90458 |  | 0.1331 |
| VASP | r2scan+rvv10 (spin) | 500 | Tl6Co4Cl18 | 24.116 | 8 | −502.74334 |  | 0.1785 |
| VASP | r2scan+rvv10 (spin) | 500 | Tl6Co4Cl18 | 24.116 | 8 | −502.38620 |  | 0.0861 |
| VASP | r2scan+rvv10 (spin) | 500 | Tl6Co4Cl18 | 24.116 | 8 | −502.84851 |  | 0.2061 |
| VASP | r2scan+rvv10 (spin) | 500 | Tl6Co4Cl18 | 24.112 | 14 | −502.86621 |  | 0.1509 |
| VASP | r2scan+rvv10 (spin) | 500 | Tl6Co4Cl18 | 24.112 | 14 | −502.86630 |  | 0.1228 |
| VASP | r2scan+rvv10 (spin) | 500 | Tl6Co4Cl18 | 24.112 | 14 | −503.20659 |  | 0.4104 |
| VASP | r2scan+rvv10 (spin) | 500 | Tl6Co4Cl18 | 24.112 | 14 | −502.70440 |  | 0.1604 |
| VASP | r2scan+rvv10 | 600 | Tl6Co4Cl18 | 23.631 | 8 | −504.96408 | 0.000 | 0.0288 |
| VASP | r2scan+rvv10 | 600 | Tl6Co4Cl18 | 23.631 | 10 | −504.96465 | 0.011 | 0.0269 |
| VASP | r2scan+rvv10 (spin) | 500 | Tl6Co4Cl18 | 23.631 | 8 | −502.21967 |  | 1.2320 |
| VASP | r2scan+rvv10 (spin) | 500 | Tl6Co4Cl18 | 23.631 | 8 | −501.91742 |  | 1.7013 |
| VASP | r2scan+rvv10 (spin) | 500 | Tl6Co4Cl18 | 23.631 | 8 | −501.69932 |  | 1.9103 |
| VASP | r2scan+rvv10 (spin) | 500 | Tl6Co4Cl18 | 23.631 | 8 | −501.87942 |  | 1.6829 |
| VASP | r2scan+rvv10 (spin) | 600 | Tl6Co4Cl18 | 24.448 | 6 | −503.61226 | 0.023 | 0.0166 |
| VASP | r2scan+rvv10 (spin) | 600 | Tl6Co4Cl18 | 24.366 | 6 | −503.66807 | 0.038 | 0.0129 |
| VASP | r2scan+rvv10 (spin) | 600 | Tl6Co4Cl18 | 24.448 | 10 | −503.06461 | −0.258 | 0.0783 |
| VASP | r2scan+rvv10 (spin) | 600 | Tl6Co4Cl18 | 24.448 | 14 | −503.06989 | −0.264 | 0.0757 |
| VASP | r2scan+rvv10 (spin) | 600 | Tl6Co4Cl18 | 24.366 | 10 | −502.44430 | −0.384 | 0.1540 |
| VASP | r2scan+rvv10 (spin) | 600 | Tl6Co4Cl18 | 24.366 | 14 | −502.44372 | −0.360 | 0.1564 |
| VASP | r2scan+rvv10 (spin) | 500 | Cs3Co3Cl9 | 27.000 | 4 | −195.04719 |  | 0.1683 |
| VASP | r2scan+rvv10 (spin) | 600 | Cs3Co3Cl9 | 25.243 | 5 | −195.87685 | 0.002 | 0.0231 |
| VASP | r2scan+rvv10 | 500 | Cs3Co3Cl9 | 25.243 | 8 | −192.20770 |  | 0.9045 |
| VASP | r2scan+rvv10 (spin) | 500 | Cs3Co3Cl9 | 25.243 | 8 | −196.06244 |  | 0.2051 |
| VASP | r2scan+rvv10 (spin) | 500 | Cs3Co3Cl9 | 25.243 | 8 | −195.22245 |  | 0.0734 |
| VASP | r2scan+rvv10 (spin) | 500 | Cs3Co3Cl9 | 25.243 | 8 | −196.00387 |  | 0.1427 |
| VASP | r2scan+rvv10 (spin) | 500 | Cs6Co6Cl18 | 25.243 | 5 | −392.96446 |  | 0.1403 |
| VASP | r2scan+rvv10 (spin) | 500 | Cs3Co3Cl9 | 25.243 | 10 | −195.95429 |  | 0.1888 |
| VASP | r2scan+rvv10 (spin) | 500 | Cs6Co6Cl18 | 25.243 | 14 | −392.98010 |  | 0.1940 |
| VASP | r2scan+rvv10 (spin) | 500 | Cs3Co3Cl9 | 25.243 | 13 | −196.06142 |  | 0.2045 |
| VASP | r2scan+rvv10 (spin) | 500 | Cs3Co3Cl9 | 25.239 | 9 | −196.44528 |  | 0.1106 |
| VASP | r2scan+rvv10 (spin) | 500 | Cs3Co3Cl9 | 25.243 | 5 | −196.06242 |  | 0.2053 |
| VASP | r2scan+rvv10 (spin) | 500 | Cs3Co3Cl9 | 25.239 | 9 | −196.45876 |  | 0.1822 |
| VASP | r2scan+rvv10 (spin) | 500 | Cs3Co3Cl9 | 25.239 | 9 | −195.94271 |  | 0.6300 |
| VASP | r2scan+rvv10 (spin) | 500 | Cs3Co3Cl9 | 25.239 | 9 | −196.08528 |  | 0.1776 |
| VASP | r2scan+rvv10 (spin) | 600 | Cs6Co6Cl18 | 25.322 | 4 | −392.65699 | −0.042 | 0.0105 |
| VASP | r2scan+rvv10 (spin) | 600 | Cs6Co6Cl18 | 25.279 | 4 | −392.65749 | 0.011 | 0.0051 |
| VASP | r2scan+rvv10 (spin) | 600 | Cs6Co6Cl18 | 25.279 | 14 | −393.19975 | 0.360 | 0.2433 |
| VASP | r2scan+rvv10 (spin) | 500 | Rb6Co3Cl14 | 32.721 | 3 | −255.10194 |  | 0.1509 |
| VASP | r2scan+rvv10 (spin) | 600 | Rb6Co3Cl14 | 29.767 | 6 | −255.51347 | 0.014 | 0.0344 |
